# Optical properties: NaInAgHgO2, polymorph S175

The nominal charges in NaInAgHgO2 are Na +1, In +1, Ag +1, Hg +1 and O -2.

Optical properties of NaInAgHgO2 in polymorph S175
Structure: S175 (Pm), 24 atoms
Method: independent electrons in r²SCAN+rVV10, with an assumed damping of 0.1 eV
Left out: excitons, local fields (not in the ±; a field response has them), transitions that need a phonon, spin–orbit coupling in the spectrum, bands over 25 eV up, off-diagonal parts between bands


VASP, squared plasma energy along x, y, z (eV²; no gap; filling smeared by 0.2 eV; no spin)
7×4×2: 14.006, 1.576, 0.001
8×5×2: 11.897, 8.277, 0.004
9×5×2: 12.756, 14.859, 0.003
mean: 12.886, 8.237, 0.003
used in its place: principal plasma energies from a separate interpolation of the bands in BoltzTraP2 (their errors aren't in the ± below), along their own axes: 0.049 eV along (0.00, 0.00, 1.00), 2.796 eV along (0.00, 1.00, 0.00) and 3.330 eV along (1.00, 0.00, 0.00)
no free electrons' plasma edge (ε₁ is already positive at 0.1 eV) along: z

First and highest prominent peaks of the mean ε₂ between bands from 0.3 to 10 eV
0.74 eV: 40.88
2.48 eV: 10.17
8.74 eV: 2.91

Colour of reflected daylight (CIELAB)
L* 79, a* 2, b* 3

Values (of the mean spectrum of three close k-meshes; ± is their scatter, and at least the last digit; the count along a₃ wasn't varied)
Plasma energy of the free electrons, as a root mean square (eV): 2.51
Least principal plasma energy (eV): 0.05
Greatest principal plasma energy (eV): 3.33
Plasma edge along x, where ε₁ first rises through zero (eV): 3.51 ± 1.84
Plasma edge along y, where ε₁ first rises through zero (eV): 0.35 ± 0.04
Reflectance at 193 nm (%): 11.8 ± 0.4
Reflectance at 450 nm (%): 52.2 ± 1.9
Reflectance at 589 nm (%): 57.3 ± 3.2
Reflectance at 1550 nm (%): 61.2 ± 2.9



Wall time and hardware
Rough PBE steps, only to start the orbitals (for the spectrum), in VASP at 600 eV, 24 atoms of S175 (Pm), 64 k-points, 164 bands: 1214 s on 16 CPU cores (AMD EPYC)
r²SCAN+rVV10, self-consistent (for the spectrum), in VASP at 600 eV, 24 atoms of S175 (Pm), 64 k-points, 164 bands: 1834 s on 16 CPU cores (AMD EPYC)
r²SCAN+rVV10, dielectric function at the held density (for the spectrum), in VASP at 600 eV, 24 atoms of S175 (Pm), 30 k-points, 272 bands: 973 s on 16 CPU cores (AMD EPYC)
r²SCAN+rVV10, dielectric function at the held density (for the spectrum), in VASP at 600 eV, 24 atoms of S175 (Pm), 42 k-points, 272 bands: 1332 s on 16 CPU cores (AMD EPYC)
r²SCAN+rVV10, dielectric function at the held density (for the spectrum), in VASP at 600 eV, 24 atoms of S175 (Pm), 46 k-points, 272 bands: 1435 s on 16 CPU cores (AMD EPYC)

Further known sources of error: the limited number of empty bands.
